# A search for the first reaction for F1-1: BaTi12Zn4

Its self-consistent runs, the preliminary ones and those for corrections included. Energies and band edges depend on the cutoff and k-points, and different programs and functionals share no zero
| Program | Functional | Cutoff (eV) | Cell | Å³/atom | k-points | Energy (eV) | Pressure (GPa) | Largest force (eV/Å) |
| --- | --- | --- | --- | --- | --- | --- | --- | --- |
| VASP | r2scan+rvv10 (spin) | 500 | Ti2Zn1 | 16.122 | 18 | −38.84928 |  | 0.0972 |
| VASP | r2scan+rvv10 | 600 | Ti2Zn1 | 15.917 | 20 | −38.84591 | 0.149 | 0.0094 |
| VASP | r2scan+rvv10 (spin) | 500 | Ti2Zn1 | 15.917 | 60 | −38.82190 |  | 0.0033 |
| VASP | r2scan+rvv10 | 500 | Ti2Zn1 | 15.917 | 60 | −38.82190 |  | 0.0013 |
| VASP | r2scan+rvv10 | 600 | Ti2Zn1 | 15.917 | 212 | −38.84881 | 0.264 | 0.0120 |
| VASP | r2scan+rvv10 (spin) | 500 | Mg4O8 | 9.434 | 8 | −85.56784 |  | 0.1088 |
| VASP | r2scan+rvv10 | 600 | Mg4O8 | 9.289 | 6 | −85.58660 | 0.085 | 0.0065 |
| VASP | r2scan+rvv10 | 600 | Mg4O8 | 9.289 | 22 | −85.58614 | 0.089 | 0.0067 |
| VASP | r2scan+rvv10 (spin) | 500 | Mg1O1 | 9.263 | 16 | −15.89598 |  | 0.0000 |
| VASP | r2scan+rvv10 | 600 | Mg1O1 | 9.173 | 16 | −15.89379 | 0.041 | 0.0000 |
| VASP | r2scan+rvv10 | 600 | Mg1O1 | 9.173 | 47 | −15.89402 | 0.042 | 0.0000 |
| VASP | r2scan+rvv10 (spin) | 500 | Mg12O12 | 9.341 | 7 | −189.66485 |  | 0.0317 |
| VASP | r2scan+rvv10 | 600 | Mg12O12 | 9.227 | 6 | −189.64492 | 0.024 | 0.0032 |
| VASP | r2scan+rvv10 | 600 | Mg12O12 | 9.227 | 14 | −189.64770 | 0.016 | 0.0028 |
| VASP | r2scan+rvv10 (spin) | 500 | Mg8O8 | 9.372 | 8 | −126.07959 |  | 0.0653 |
| VASP | r2scan+rvv10 | 600 | Mg8O8 | 9.251 | 8 | −126.07333 | 0.035 | 0.0068 |
| VASP | r2scan+rvv10 | 600 | Mg8O8 | 9.251 | 21 | −126.07379 | 0.041 | 0.0067 |
| VASP | r2scan+rvv10 (spin) | 500 | Ba5Mg1 | 57.258 | 6 | −140.90155 |  | 0.1268 |
| VASP | r2scan+rvv10 (spin) | 600 | Ba5Mg1 | 57.754 | 9 | −140.92329 | −0.003 | 0.0106 |
| VASP | r2scan+rvv10 | 500 | Ba5Mg1 | 57.754 | 15 | −140.70810 |  | 0.0597 |
| VASP | r2scan+rvv10 (spin) | 500 | Ba5Mg1 | 57.754 | 15 | −140.90486 |  | 0.0353 |
| VASP | r2scan+rvv10 (spin) | 500 | Ba10Mg2 | 57.754 | 10 | −281.46909 |  | 0.0593 |
| VASP | r2scan+rvv10 (spin) | 500 | Ba5Mg1 | 57.754 | 20 | −140.90050 |  | 0.0174 |
| VASP | r2scan+rvv10 (spin) | 500 | Ba10Mg2 | 57.754 | 12 | −281.50487 |  | 0.0699 |
| VASP | r2scan+rvv10 (spin) | 500 | Ba5Mg1 | 57.754 | 18 | −140.90696 |  | 0.0258 |
| VASP | r2scan+rvv10 (spin) | 500 | Ba10Mg2 | 57.754 | 15 | −281.41629 |  | 0.0583 |
| VASP | r2scan+rvv10 (spin) | 600 | Ba5Mg1 | 57.754 | 30 | −140.91798 | 0.026 | 0.0317 |
| VASP | r2scan+rvv10 (spin) | 500 | Ba4Mg8 | 34.560 | 6 | −142.82924 |  | 0.0403 |
| VASP | r2scan+rvv10 (spin) | 600 | Ba4Mg8 | 33.324 | 8 | −142.72686 | 0.016 | 0.0040 |
| VASP | r2scan+rvv10 (spin) | 600 | Ba4Mg8 | 33.323 | 8 | −142.72686 | 0.017 | 0.0039 |
| VASP | r2scan+rvv10 | 600 | Ba4Mg8 | 33.324 | 21 | −142.84449 | 0.033 | 0.0430 |
| VASP | r2scan+rvv10 | 600 | Ba4Mg8 | 33.412 | 21 | −142.86534 | −0.021 | 0.0038 |
| VASP | r2scan+rvv10 (spin) | 500 | Ti12O2 | 15.408 | 8 | −202.89398 |  | 0.0572 |
| VASP | r2scan+rvv10 | 600 | Ti12O2 | 15.106 | 9 | −203.05558 | 0.046 | 0.0176 |
| VASP | r2scan+rvv10 (spin) | 500 | Ti12O2 | 15.106 | 24 | −202.91547 |  | 0.0295 |
| VASP | r2scan+rvv10 | 500 | Ti12O2 | 15.106 | 24 | −202.91547 |  | 0.0288 |
| VASP | r2scan+rvv10 | 600 | Ti12O2 | 15.106 | 40 | −203.07748 | −0.019 | 0.0297 |
| VASP | r2scan+rvv10 (spin) | 500 | Ti1Zn1 | 15.197 | 24 | −23.91409 |  | 0.0000 |
| VASP | r2scan+rvv10 (spin) | 600 | Ti1Zn1 | 15.194 | 72 | −23.93145 | 0.015 | 0.0000 |
| VASP | r2scan+rvv10 | 500 | Ti1Zn1 | 15.194 | 135 | −23.81406 |  | 0.0000 |
| VASP | r2scan+rvv10 (spin) | 500 | Ti1Zn1 | 15.194 | 135 | −23.91154 |  | 0.0000 |
| VASP | r2scan+rvv10 (spin) | 500 | Ti2Zn2 | 15.194 | 75 | −47.62837 |  | 0.0000 |
| VASP | r2scan+rvv10 (spin) | 500 | Ti2Zn2 | 15.194 | 84 | −47.83439 |  | 0.0000 |
| VASP | r2scan+rvv10 (spin) | 500 | Ti1Zn1 | 15.194 | 147 | −23.91031 |  | 0.0000 |
| VASP | r2scan+rvv10 (spin) | 500 | Ti2Zn2 | 15.194 | 84 | −47.63711 |  | 0.0000 |
| VASP | r2scan+rvv10 (spin) | 500 | Ti1Zn1 | 15.194 | 165 | −23.91220 |  | 0.0000 |
| VASP | r2scan+rvv10 (spin) | 500 | Ti2Zn2 | 15.194 | 135 | −47.74658 |  | 0.0000 |
| VASP | r2scan+rvv10 (spin) | 500 | Ti2Zn2 | 15.194 | 128 | −47.75495 |  | 0.0000 |
| VASP | r2scan+rvv10 (spin) | 500 | Ti1Zn1 | 15.194 | 144 | −23.91177 |  | 0.0000 |
| VASP | r2scan+rvv10 (spin) | 500 | Ti4Zn4 | 15.194 | 56 | −95.65658 |  | 0.0119 |
| VASP | r2scan+rvv10 (spin) | 500 | Ti1Zn1 | 15.194 | 164 | −23.91106 |  | 0.0000 |
| VASP | r2scan+rvv10 (spin) | 600 | Ti2Zn2 | 15.194 | 180 | −47.87073 | 0.230 | 0.0000 |
| VASP | r2scan+rvv10 (spin) | 500 | Ti3O1 | 13.349 | 24 | −56.70770 |  | 0.0435 |
| VASP | r2scan+rvv10 (spin) | 600 | Ti3O1 | 13.280 | 33 | −56.73053 | 0.049 | 0.0224 |
| VASP | r2scan+rvv10 | 500 | Ti3O1 | 13.280 | 85 | −56.72059 |  | 0.1740 |
| VASP | r2scan+rvv10 (spin) | 500 | Ti3O1 | 13.280 | 85 | −56.72059 |  | 0.1728 |
| VASP | r2scan+rvv10 (spin) | 500 | Ti3O1 | 13.280 | 85 | −56.72059 |  | 0.1735 |
| VASP | r2scan+rvv10 (spin) | 600 | Ti3O1 | 13.280 | 354 | −56.75782 | −0.103 | 0.1322 |
| VASP | r2scan+rvv10 (spin) | 600 | Ti3O1 | 13.280 | 354 | −56.75782 | −0.093 | 0.1318 |
| VASP | r2scan+rvv10 (spin) | 500 | Ti6Zn2 | 15.956 | 8 | −107.31849 |  | 0.0000 |
| VASP | r2scan+rvv10 (spin) | 600 | Ti6Zn2 | 15.783 | 8 | −107.41341 | 0.116 | 0.0000 |
| VASP | r2scan+rvv10 (spin) | 500 | Ti6Zn2 | 15.783 | 19 | −107.32897 |  | 0.0000 |
| VASP | r2scan+rvv10 | 500 | Ti6Zn2 | 15.783 | 19 | −107.31691 |  | 0.0000 |
| VASP | r2scan+rvv10 (spin) | 600 | Ti6Zn2 | 15.783 | 28 | −107.41185 | 0.395 | 0.0000 |
| VASP | r2scan+rvv10 (spin) | 500 | Ti3Zn2 | 15.755 | 15 | −62.71487 |  | 0.1836 |
| VASP | r2scan+rvv10 (spin) | 600 | Ti3Zn2 | 15.616 | 21 | −62.78329 | −0.012 | 0.0046 |
| VASP | r2scan+rvv10 | 500 | Ti3Zn2 | 15.616 | 40 | −62.64140 |  | 0.1014 |
| VASP | r2scan+rvv10 (spin) | 500 | Ti3Zn2 | 15.616 | 40 | −62.72401 |  | 0.0659 |
| VASP | r2scan+rvv10 (spin) | 500 | Ti6Zn4 | 15.616 | 51 | −125.27125 |  | 0.0868 |
| VASP | r2scan+rvv10 (spin) | 500 | Ti3Zn2 | 15.616 | 51 | −62.71750 |  | 0.0725 |
| VASP | r2scan+rvv10 (spin) | 500 | Ti6Zn4 | 15.616 | 28 | −125.44042 |  | 0.0472 |
| VASP | r2scan+rvv10 (spin) | 500 | Ti6Zn4 | 15.616 | 57 | −125.37012 |  | 0.0371 |
| VASP | r2scan+rvv10 (spin) | 500 | Ti3Zn2 | 15.616 | 52 | −62.71087 |  | 0.0216 |
| VASP | r2scan+rvv10 (spin) | 600 | Ti3Zn2 | 15.616 | 72 | −62.76637 | 0.011 | 0.0322 |
| VASP | r2scan+rvv10 (spin) | 500 | Ti5Zn3 | 15.926 | 10 | −101.57860 |  | 0.2264 |
| VASP | r2scan+rvv10 (spin) | 600 | Ti5Zn3 | 15.750 | 15 | −101.58483 | 0.192 | 0.0230 |
| VASP | r2scan+rvv10 | 500 | Ti5Zn3 | 15.750 | 40 | −101.49248 |  | 0.1242 |
| VASP | r2scan+rvv10 (spin) | 500 | Ti5Zn3 | 15.750 | 40 | −101.53055 |  | 0.0129 |
| VASP | r2scan+rvv10 (spin) | 500 | Ti10Zn6 | 15.750 | 24 | −202.98297 |  | 0.1208 |
| VASP | r2scan+rvv10 (spin) | 500 | Ti10Zn6 | 15.750 | 25 | −203.05549 |  | 0.0211 |
| VASP | r2scan+rvv10 (spin) | 500 | Ti10Zn6 | 15.750 | 33 | −203.02578 |  | 0.0699 |
| VASP | r2scan+rvv10 (spin) | 600 | Ti5Zn3 | 15.750 | 56 | −101.59831 | 0.238 | 0.0193 |
